# Local structure and the atoms' vibrations: Ra2HoIn2I13, polymorph S2

The nominal charges in Ra2HoIn2I13 are Ra +2, Ho +3, In +3 and I -1.

Local structure and the atoms' vibrations of polymorph S2: near contacts, from PET-MAD's harmonic phonons
| Pair | Contacts in the primitive cell | Mean length (Å) | Static variance (Å²) | Thermal σ² at 20 K (Å²) | At 300 K | Range of lengths (Å) | Range of σ² at 300 K |
| --- | --- | --- | --- | --- | --- | --- | --- |
| In–I | 16 | 2.754 | 0.0007 | 0.0017 | 0.0048 | 2.708 to 2.799 | 0.0041 to 0.0057 |
| Ho–I | 12 | 3.064 | 0.0038 | 0.0022 | 0.0097 | 2.968 to 3.176 | 0.0070 to 0.0125 |
| Ra–I | 38 | 3.853 | 0.0926 | 0.0055 | 0.0534 | 3.536 to 4.641 | 0.0184 to 0.1978 |
| Ra–Ho from 4.37 Å | 4 | 4.391 | 0.0004 | 0.0027 | 0.0195 | 4.365 to 4.418 | 0.0180 to 0.0218 |
| Ra–Ho from 5.08 Å | 2 | 5.082 | 0.0000 | 0.0044 | 0.0433 | 5.078 to 5.087 | 0.0418 to 0.0448 |

The atoms' vibrations in S2, where β is the reduced partition function ratio for a nominal isotope one unit heavier than the element's mean mass
| Element | Kinetic energy at 300 K (meV) | Mean force constant (N/m) | 1000 ln β per mass unit at 300 K | At 600 K |
| --- | --- | --- | --- | --- |
| In | 40.17 | 128 | 0.47 | 0.12 |
| I | 39.21 | 44 | 0.13 | 0.03 |
| Ho | 39.52 | 98 | 0.17 | 0.04 |
| Ra | 38.97 | 35 | 0.03 | 0.01 |

Limits and warnings
The motion is harmonic, so the peaks are symmetric. These values have no error bar of their own.
For these phonons DFT's structure of S2 was relaxed afresh in PET-MAD, which changed it by 5.4% in volume and up to 0.70 Å in an atom's place. The phonons are those of the result, which can differ from the search's structure too.
In S2 40% of the rms force at 300 K isn't harmonic, so its values at that temperature and above are rough.
No separate long-range electric term is added to the phonons, so the splitting of longitudinal from transverse optical modes is missing at Γ and rough near it.
Neutrons are strongly absorbed by natural In, and that absorption is left out.

Potential
The potential here is PET-MAD (pet-mad-s v1.6.0), an open one that learned r²SCAN and covers these elements. It has no spin–orbit coupling, and no bar covers that. Ra is given a mass of 226.03, and the heat and damage of radioactive decay are left out.

Wall time and hardware
The phonons, the pair distributions and the neutron spectra together, in PET-MAD, for S2 (36 atoms in the cell): 189 s on 60 CPU cores, of which the potential used 32.
